# HSE06 under pressure for F1-1: BaSrHgPbO4

Its self-consistent runs, the preliminary ones and those for corrections included. Energies and band edges depend on the cutoff and k-points, and different programs and functionals share no zero. A gap that is reported also takes in k-points off these meshes
| Program | Functional | Cutoff (eV) | Cell | Å³/atom | k-points | Energy (eV) | Band edges on its mesh (eV) | Pressure (GPa) | Largest force (eV/Å) |
| --- | --- | --- | --- | --- | --- | --- | --- | --- | --- |
| Our DFT code | r2scan+rvv10 | 500 | Ba1Sr1Pb1Hg1O4 | 19.245 | 80 | −37536.49169 | 8.0509 10.7310 | −0.095 | 0.0020 |
| Our DFT code | r2scan+rvv10 | 500 | Ba1Sr1Pb1Hg1O4 | 19.438 | 80 | −37536.48719 | 7.9151 10.6014 | −0.584 | 0.0012 |
| Our DFT code | r2scan+rvv10 | 500 | Ba1Sr1Pb1Hg1O4 | 19.438 | 80 | −37536.48443 | 7.9341 10.5796 | −0.797 | 0.0008 |
| Our DFT code | r2scan+rvv10 | 500 | Ba1Sr1Pb1Hg1O4 | 19.438 | 80 | −37536.48667 | 7.9235 10.5819 | −0.621 | 0.0014 |
| Our DFT code | r2scan+rvv10 | 500 | Ba1Sr1Pb1Hg1O4 | 19.245 | 80 | −37536.48973 | 8.0509 10.7093 | 0.129 | 0.0014 |
| Our DFT code | r2scan+rvv10 | 500 | Ba1Sr1Pb1Hg1O4 | 18.864 | 80 | −37536.48542 | 8.3214 11.0336 | 0.754 | 0.0011 |
| Our DFT code | r2scan+rvv10 | 500 | Ba1Sr1Pb1Hg1O4 | 19.633 | 80 | −37536.48210 | 7.7927 10.4356 | −0.904 | 0.0004 |
| Our DFT code | hse06 | 500 | Ba1Sr1Pb1Hg1O4 | 19.245 | 25 | −37500.58545 | 7.6011 10.9844 |  |  |
| Our DFT code | r2scan+rvv10 | 500 | Ba1Sr1Pb1Hg1O4 | 18.864 | 23 | −37536.48541 | 8.3063 10.9874 |  |  |
| Our DFT code | r2scan+rvv10 | 500 | Ba1Sr1Pb1Hg1O4 | 19.245 | 23 | −37536.49165 | 8.0299 10.6856 |  |  |
| Our DFT code | r2scan+rvv10 | 500 | Ba1Sr1Pb1Hg1O4 | 19.633 | 22 | −37536.48207 | 7.7912 10.3903 |  |  |
| Our DFT code | hse06 | 500 | Ba1Sr1Pb1Hg1O4 | 18.864 | 25 | −37500.54442 | 7.8929 11.2944 |  |  |
| Our DFT code | hse06 | 500 | Ba1Sr1Pb1Hg1O4 | 19.245 | 25 | −37500.58756 | 7.6105 10.9910 |  |  |
| Our DFT code | hse06 | 500 | Ba1Sr1Pb1Hg1O4 | 19.633 | 25 | −37500.61422 | 7.3408 10.6942 |  |  |
